# A search for the first reaction for S1289: KRbTlV3Cl9

Its self-consistent runs, the preliminary ones and those for corrections included. Energies and band edges depend on the cutoff and k-points, and different programs and functionals share no zero
| Program | Functional | Cutoff (eV) | Cell | Å³/atom | k-points | Energy (eV) | Pressure (GPa) | Largest force (eV/Å) |
| --- | --- | --- | --- | --- | --- | --- | --- | --- |
| VASP | r2scan+rvv10 (spin) | 500 | K4V4Cl12 | 24.058 | 6 | −204.39058 |  | 0.0590 |
| VASP | r2scan+rvv10 (spin) | 600 | K4V4Cl12 | 23.016 | 5 | −204.56524 | 0.016 | 0.0013 |
| VASP | r2scan+rvv10 | 500 | K4V4Cl12 | 23.016 | 6 | −195.14836 |  | 1.2674 |
| VASP | r2scan+rvv10 (spin) | 500 | K4V4Cl12 | 23.016 | 6 | −204.47406 |  | 0.0079 |
| VASP | r2scan+rvv10 (spin) | 500 | K4V4Cl12 | 23.016 | 6 | −204.52095 |  | 0.1780 |
| VASP | r2scan+rvv10 (spin) | 500 | K4V4Cl12 | 23.016 | 6 | −204.47384 |  | 0.0045 |
| VASP | r2scan+rvv10 (spin) | 500 | K8V8Cl24 | 23.016 | 6 | −409.00773 |  | 0.1019 |
| VASP | r2scan+rvv10 (spin) | 500 | K4V4Cl12 | 23.016 | 8 | −204.47427 |  | 0.0088 |
| VASP | r2scan+rvv10 (spin) | 600 | K4V4Cl12 | 23.016 | 16 | −204.61325 | −0.016 | 0.1764 |
| VASP | r2scan+rvv10 (spin) | 500 | Rb2V2Cl6 | 27.621 | 6 | −117.65995 |  | 0.0023 |
| VASP | r2scan+rvv10 (spin) | 600 | Rb2V2Cl6 | 25.512 | 6 | −117.80917 | −0.013 | 0.0022 |
| VASP | r2scan+rvv10 | 500 | Rb2V2Cl6 | 25.512 | 6 | −113.56335 |  | 0.3745 |
| VASP | r2scan+rvv10 (spin) | 500 | Rb2V2Cl6 | 25.512 | 6 | −117.76266 |  | 0.0108 |
| VASP | r2scan+rvv10 (spin) | 500 | Rb2V2Cl6 | 25.512 | 6 | −118.05392 |  | 0.0095 |
| VASP | r2scan+rvv10 (spin) | 500 | Rb4V4Cl12 | 25.512 | 12 | −235.84569 |  | 0.5709 |
| VASP | r2scan+rvv10 (spin) | 500 | Rb2V2Cl6 | 25.512 | 12 | −117.76364 |  | 0.0109 |
| VASP | r2scan+rvv10 (spin) | 600 | Rb2V2Cl6 | 24.836 | 6 | −118.15012 | 0.018 | 0.0004 |
| VASP | r2scan+rvv10 (spin) | 500 | V2Tl2Cl6 | 25.691 | 6 | −186.52547 |  | 0.0070 |
| VASP | r2scan+rvv10 (spin) | 600 | V2Tl2Cl6 | 24.633 | 6 | −186.61075 | 0.014 | 0.0004 |
| VASP | r2scan+rvv10 | 500 | V2Tl2Cl6 | 24.633 | 6 | −182.46706 |  | 0.4292 |
| VASP | r2scan+rvv10 (spin) | 500 | V2Tl2Cl6 | 24.633 | 6 | −186.56206 |  | 0.0100 |
| VASP | r2scan+rvv10 (spin) | 500 | V2Tl2Cl6 | 24.633 | 6 | −186.85141 |  | 0.0097 |
| VASP | r2scan+rvv10 (spin) | 500 | V4Tl4Cl12 | 24.633 | 12 | −373.43407 |  | 0.5833 |
| VASP | r2scan+rvv10 (spin) | 500 | V2Tl2Cl6 | 24.633 | 12 | −186.55974 |  | 0.0125 |
| VASP | r2scan+rvv10 (spin) | 600 | V2Tl2Cl6 | 24.057 | 6 | −186.94861 | −0.001 | 0.0023 |
| VASP | r2scan+rvv10 (spin) | 600 | V2Tl2Cl6 | 24.057 | 15 | −186.94676 | 0.090 | 0.0002 |
| VASP | r2scan+rvv10 (spin) | 500 | V4O6 | 10.055 | 17 | −124.83839 |  | 0.1043 |
| VASP | r2scan+rvv10 (spin) | 600 | V4O6 | 9.929 | 23 | −124.89388 | 0.063 | 0.0098 |
| VASP | r2scan+rvv10 | 500 | V4O6 | 9.929 | 40 | −122.35797 |  | 0.6743 |
| VASP | r2scan+rvv10 (spin) | 500 | V4O6 | 9.929 | 40 | −124.84077 |  | 0.0163 |
| VASP | r2scan+rvv10 (spin) | 500 | V4O6 | 9.929 | 40 | −124.66344 |  | 0.7077 |
| VASP | r2scan+rvv10 (spin) | 500 | V4O6 | 9.929 | 40 | −124.71594 |  | 0.3275 |
| VASP | r2scan+rvv10 (spin) | 500 | V4O6 | 9.929 | 40 | −124.72481 |  | 0.3458 |
| VASP | r2scan+rvv10 (spin) | 500 | V8O12 | 9.929 | 26 | −249.75419 |  | 0.2964 |
| VASP | r2scan+rvv10 (spin) | 500 | V4O6 | 9.929 | 44 | −124.84137 |  | 0.0168 |
| VASP | r2scan+rvv10 (spin) | 500 | V8O12 | 9.929 | 26 | −249.69994 |  | 0.3798 |
| VASP | r2scan+rvv10 (spin) | 500 | V8O12 | 9.929 | 26 | −249.47617 |  | 0.4846 |
| VASP | r2scan+rvv10 (spin) | 600 | V4O6 | 9.899 | 23 | −124.92659 | 0.021 | 0.0390 |
| VASP | r2scan+rvv10 (spin) | 600 | V8O12 | 9.855 | 14 | −249.93762 | 0.034 | 0.0064 |
| VASP | r2scan+rvv10 (spin) | 600 | V4O6 | 9.899 | 57 | −124.92641 | 0.034 | 0.0370 |
| VASP | r2scan+rvv10 (spin) | 600 | V8O12 | 9.855 | 73 | −249.92413 | −0.047 | 0.0238 |
| VASP | r2scan+rvv10 (spin) | 500 | K5V3Cl12 | 26.712 | 6 | −197.61013 |  | 0.0609 |
| VASP | r2scan+rvv10 (spin) | 600 | K5V3Cl12 | 25.269 | 8 | −197.82407 | −0.006 | 0.0030 |
| VASP | r2scan+rvv10 | 500 | K5V3Cl12 | 25.269 | 12 | −191.20398 |  | 0.2025 |
| VASP | r2scan+rvv10 (spin) | 500 | K5V3Cl12 | 25.269 | 12 | −197.75108 |  | 0.0075 |
| VASP | r2scan+rvv10 (spin) | 500 | K5V3Cl12 | 25.269 | 16 | −197.74960 |  | 0.0078 |
| VASP | r2scan+rvv10 (spin) | 500 | K10V6Cl24 | 25.269 | 9 | −395.25072 |  | 0.1059 |
| VASP | r2scan+rvv10 (spin) | 500 | K5V3Cl12 | 25.269 | 15 | −197.75248 |  | 0.0072 |
| VASP | r2scan+rvv10 (spin) | 600 | K5V3Cl12 | 25.269 | 24 | −197.82698 | 0.049 | 0.0047 |
| VASP | r2scan+rvv10 (spin) | 500 | K1V2Cl6 | 27.208 | 7 | −90.86655 |  | 0.1004 |
| VASP | r2scan+rvv10 (spin) | 600 | K1V2Cl6 | 25.893 | 9 | −90.96586 | 0.002 | 0.0019 |
| VASP | r2scan+rvv10 | 500 | K1V2Cl6 | 25.893 | 16 | −87.31860 |  | 0.1342 |
| VASP | r2scan+rvv10 (spin) | 500 | K1V2Cl6 | 25.893 | 16 | −90.91925 |  | 0.0041 |
| VASP | r2scan+rvv10 (spin) | 500 | K1V2Cl6 | 25.893 | 16 | −90.76549 |  | 0.0854 |
| VASP | r2scan+rvv10 (spin) | 500 | K2V4Cl12 | 25.893 | 10 | −181.83674 |  | 0.0033 |
| VASP | r2scan+rvv10 (spin) | 500 | K1V2Cl6 | 25.893 | 17 | −90.92001 |  | 0.0049 |
| VASP | r2scan+rvv10 (spin) | 500 | K2V4Cl12 | 25.893 | 17 | −181.81528 |  | 0.1623 |
| VASP | r2scan+rvv10 (spin) | 500 | K1V2Cl6 | 25.893 | 18 | −90.91937 |  | 0.0042 |
| VASP | r2scan+rvv10 (spin) | 500 | K1V2Cl6 | 25.889 | 24 | −90.94982 |  | 0.1815 |
| VASP | r2scan+rvv10 (spin) | 500 | K1V2Cl6 | 25.893 | 13 | −90.91868 |  | 0.0063 |
| VASP | r2scan+rvv10 (spin) | 500 | K1V2Cl6 | 25.889 | 24 | −90.93708 |  | 0.2632 |
| VASP | r2scan+rvv10 (spin) | 500 | K1V2Cl6 | 25.889 | 24 | −90.84212 |  | 0.1405 |
| VASP | r2scan+rvv10 (spin) | 500 | K1V2Cl6 | 25.889 | 24 | −90.84183 |  | 0.1729 |
| VASP | r2scan+rvv10 (spin) | 600 | K1V2Cl6 | 25.832 | 10 | −91.02385 | 0.013 | 0.0183 |
| VASP | r2scan+rvv10 (spin) | 600 | K1V2Cl6 | 25.893 | 40 | −90.96651 | 0.089 | 0.0020 |
| VASP | r2scan+rvv10 (spin) | 600 | K1V2Cl6 | 25.832 | 32 | −91.02098 | 0.119 | 0.0134 |
| VASP | r2scan+rvv10 (spin) | 600 | K1V2Cl6 | 25.832 | 74 | −91.02148 | 0.118 | 0.0125 |
| VASP | r2scan+rvv10 (spin) | 500 | K1V2Cl6 | 25.832 | 22 | −90.97361 |  | 0.0158 |
| VASP | r2scan+rvv10 (spin) | 500 | K1V2Cl6 | 25.832 | 22 | −90.86360 |  | 0.1394 |
| VASP | r2scan+rvv10 (spin) | 500 | K2V4Cl12 | 25.832 | 12 | −181.79285 |  | 0.2196 |
| VASP | r2scan+rvv10 (spin) | 500 | K2V4Cl12 | 25.832 | 15 | −181.78236 |  | 0.2811 |
| VASP | r2scan+rvv10 (spin) | 500 | K1V2Cl6 | 25.832 | 24 | −90.89910 |  | 0.2206 |
| VASP | r2scan+rvv10 (spin) | 600 | K2V4Cl12 | 25.904 | 10 | −181.92395 | −0.004 | 0.0051 |
| VASP | r2scan+rvv10 (spin) | 600 | K2V4Cl12 | 25.904 | 39 | −181.92351 | 0.077 | 0.0033 |
| VASP | r2scan+rvv10 (spin) | 500 | Tl6V4Cl18 | 27.319 | 3 | −524.27168 |  | 0.3373 |
| VASP | r2scan+rvv10 (spin) | 600 | Tl6V4Cl18 | 25.213 | 3 | −524.72491 | −0.001 | 0.0035 |
| VASP | r2scan+rvv10 (spin) | 600 | Tl6V4Cl18 | 25.213 | 14 | −524.72373 | 0.033 | 0.0054 |
| VASP | r2scan+rvv10 | 500 | Tl6V4Cl18 | 25.213 | 8 | −519.25432 |  | 1.3828 |
| VASP | r2scan+rvv10 (spin) | 500 | Tl6V4Cl18 | 25.213 | 8 | −524.61469 |  | 0.0131 |
| VASP | r2scan+rvv10 (spin) | 500 | Tl6V4Cl18 | 25.213 | 8 | −523.80954 |  | 0.4885 |
| VASP | r2scan+rvv10 (spin) | 500 | Tl6V4Cl18 | 25.213 | 8 | −524.61840 |  | 0.0121 |
| VASP | r2scan+rvv10 (spin) | 600 | Tl6V4Cl18 | 25.213 | 10 | −524.72737 | 0.022 | 0.0059 |
| VASP | r2scan+rvv10 (spin) | 500 | V1Cl2 | 23.283 | 12 | −32.47643 |  | 0.0186 |
| VASP | r2scan+rvv10 (spin) | 600 | V1Cl2 | 21.548 | 12 | −32.51724 | 0.001 | 0.0000 |
| VASP | r2scan+rvv10 (spin) | 600 | V1Cl2 | 21.509 | 12 | −32.51723 | 0.005 | 0.0009 |
| VASP | r2scan+rvv10 | 500 | V1Cl2 | 21.509 | 17 | −30.47565 |  | 0.1478 |
| VASP | r2scan+rvv10 (spin) | 500 | V1Cl2 | 21.509 | 17 | −32.49703 |  | 0.0064 |
| VASP | r2scan+rvv10 (spin) | 500 | V2Cl4 | 21.509 | 25 | −65.06711 |  | 0.1052 |
| VASP | r2scan+rvv10 (spin) | 500 | V1Cl2 | 21.509 | 24 | −32.49769 |  | 0.0065 |
| VASP | r2scan+rvv10 (spin) | 500 | V2Cl4 | 21.509 | 10 | −64.99311 |  | 0.0052 |
| VASP | r2scan+rvv10 (spin) | 500 | V2Cl4 | 21.509 | 28 | −65.06648 |  | 0.1031 |
| VASP | r2scan+rvv10 (spin) | 500 | V4Cl8 | 21.509 | 13 | −130.13439 |  | 0.1043 |
| VASP | r2scan+rvv10 (spin) | 600 | V2Cl4 | 21.079 | 9 | −65.14291 | 0.013 | 0.0021 |
| VASP | r2scan+rvv10 (spin) | 500 | V6O10 | 10.182 | 12 | −196.06986 |  | 0.2201 |
| VASP | r2scan+rvv10 (spin) | 600 | V6O10 | 10.033 | 21 | −196.24395 | 0.040 | 0.0093 |
| VASP | r2scan+rvv10 | 500 | V6O10 | 10.033 | 31 | −192.45358 |  | 0.8292 |
| VASP | r2scan+rvv10 (spin) | 500 | V6O10 | 10.033 | 31 | −196.14936 |  | 0.0191 |
| VASP | r2scan+rvv10 (spin) | 500 | V6O10 | 10.033 | 31 | −195.53276 |  | 0.4539 |
| VASP | r2scan+rvv10 (spin) | 500 | V6O10 | 10.033 | 31 | −195.33161 |  | 0.2616 |
| VASP | r2scan+rvv10 (spin) | 500 | V6O10 | 10.033 | 31 | −195.69933 |  | 0.7823 |
| VASP | r2scan+rvv10 (spin) | 500 | V12O20 | 10.033 | 31 | −391.61139 |  | 0.6944 |
| VASP | r2scan+rvv10 (spin) | 500 | V6O10 | 10.033 | 39 | −196.15120 |  | 0.0218 |
| VASP | r2scan+rvv10 (spin) | 500 | V12O20 | 10.033 | 18 | −391.33542 |  | 0.1553 |
| VASP | r2scan+rvv10 (spin) | 600 | V12O20 | 10.060 | 10 | −392.02482 | −0.018 | 0.0286 |
| VASP | r2scan+rvv10 (spin) | 600 | V12O20 | 10.060 | 82 | −392.02476 | 0.019 | 0.0287 |
| VASP | r2scan+rvv10 (spin) | 600 | V6O10 | 10.033 | 93 | −196.24256 | 0.089 | 0.0224 |
| VASP | r2scan+rvv10 (spin) | 500 | K8V2Cl12 | 27.751 | 6 | −213.08651 |  | 0.0601 |
| VASP | r2scan+rvv10 (spin) | 600 | K8V2Cl12 | 26.789 | 4 | −213.21062 | 0.002 | 0.0020 |
| VASP | r2scan+rvv10 | 500 | K8V2Cl12 | 26.789 | 6 | −207.57199 |  | 0.2328 |
| VASP | r2scan+rvv10 (spin) | 500 | K8V2Cl12 | 26.789 | 6 | −213.14607 |  | 0.0055 |
| VASP | r2scan+rvv10 (spin) | 500 | K8V2Cl12 | 26.789 | 6 | −213.14687 |  | 0.0040 |
| VASP | r2scan+rvv10 (spin) | 600 | K8V2Cl12 | 26.789 | 8 | −213.21062 | 0.049 | 0.0021 |
| VASP | r2scan+rvv10 (spin) | 500 | K6V4Cl18 | 27.425 | 3 | −270.28695 |  | 0.4457 |
| VASP | r2scan+rvv10 (spin) | 600 | K6V4Cl18 | 25.015 | 3 | −270.75924 | 0.008 | 0.0056 |
| VASP | r2scan+rvv10 (spin) | 600 | K6V4Cl18 | 25.015 | 14 | −270.76252 | 0.058 | 0.0031 |
| VASP | r2scan+rvv10 | 500 | K6V4Cl18 | 25.015 | 8 | −265.16789 |  | 1.2724 |
| VASP | r2scan+rvv10 (spin) | 500 | K6V4Cl18 | 25.015 | 8 | −270.65467 |  | 0.0151 |
| VASP | r2scan+rvv10 (spin) | 500 | K6V4Cl18 | 25.015 | 8 | −269.80761 |  | 0.4594 |
| VASP | r2scan+rvv10 (spin) | 500 | K6V4Cl18 | 25.015 | 8 | −270.64942 |  | 0.0139 |
| VASP | r2scan+rvv10 (spin) | 600 | K6V4Cl18 | 25.015 | 10 | −270.76256 | 0.061 | 0.0039 |
| VASP | r2scan+rvv10 (spin) | 500 | Rb6V4Cl18 | 28.585 | 3 | −317.68149 |  | 0.3909 |
| VASP | r2scan+rvv10 (spin) | 600 | Rb6V4Cl18 | 26.146 | 3 | −318.11527 | −0.004 | 0.0023 |
| VASP | r2scan+rvv10 (spin) | 600 | Rb6V4Cl18 | 26.146 | 14 | −318.11634 | 0.067 | 0.0017 |
| VASP | r2scan+rvv10 | 500 | Rb6V4Cl18 | 26.146 | 8 | −312.39449 |  | 1.2230 |
| VASP | r2scan+rvv10 (spin) | 500 | Rb6V4Cl18 | 26.146 | 8 | −318.01481 |  | 0.0121 |
| VASP | r2scan+rvv10 (spin) | 500 | Rb6V4Cl18 | 26.146 | 8 | −317.12437 |  | 0.4456 |
| VASP | r2scan+rvv10 (spin) | 500 | Rb6V4Cl18 | 26.146 | 8 | −318.01045 |  | 0.0063 |
| VASP | r2scan+rvv10 (spin) | 600 | Rb6V4Cl18 | 26.146 | 10 | −318.11636 | 0.065 | 0.0025 |
| VASP | r2scan+rvv10 (spin) | 500 | Tl5V3Cl12 | 28.002 | 6 | −408.77773 |  | 0.1457 |
| VASP | r2scan+rvv10 (spin) | 600 | Tl5V3Cl12 | 26.471 | 8 | −409.02453 | −0.008 | 0.0027 |
| VASP | r2scan+rvv10 | 500 | Tl5V3Cl12 | 26.471 | 8 | −402.55668 |  | 0.3118 |
| VASP | r2scan+rvv10 (spin) | 500 | Tl5V3Cl12 | 26.471 | 8 | −408.94770 |  | 0.0054 |
| VASP | r2scan+rvv10 (spin) | 500 | Tl5V3Cl12 | 26.471 | 12 | −408.93187 |  | 0.0140 |
| VASP | r2scan+rvv10 (spin) | 500 | Tl10V6Cl24 | 26.471 | 6 | −817.60327 |  | 0.0944 |
| VASP | r2scan+rvv10 (spin) | 500 | Tl5V3Cl12 | 26.471 | 10 | −408.94399 |  | 0.0085 |
| VASP | r2scan+rvv10 (spin) | 600 | Tl5V3Cl12 | 26.471 | 24 | −409.02249 | 0.059 | 0.0050 |
